# A search for the first decomposition for S10: In3Ag3N4O16

Its self-consistent runs, the preliminary ones and those for corrections included. Energies and band edges depend on the cutoff and k-points, and different programs and functionals share no zero
| Program | Functional | Cutoff (eV) | Cell | Å³/atom | k-points | Energy (eV) | Pressure (GPa) | Largest force (eV/Å) |
| --- | --- | --- | --- | --- | --- | --- | --- | --- |
| VASP | r2scan+rvv10 (spin) | 500 | In16O24 | 13.093 | 4 | −570.43758 |  | 0.0326 |
| VASP | r2scan+rvv10 | 600 | In16O24 | 13.003 | 3 | −570.41631 | 0.024 | 0.0049 |
| VASP | r2scan+rvv10 | 600 | In16O24 | 13.003 | 8 | −570.43170 | 0.065 | 0.0064 |
| VASP | r2scan+rvv10 (spin) | 500 | Ag8N8O24 | 13.100 | 6 | −373.24293 |  | 0.2237 |
| VASP | r2scan+rvv10 | 600 | Ag8N8O24 | 12.211 | 5 | −373.83251 | −0.008 | 0.0075 |
| VASP | r2scan+rvv10 | 600 | Ag8N8O24 | 12.211 | 16 | −373.83297 | −0.107 | 0.0080 |
| VASP | r2scan+rvv10 (spin) | 500 | In1N5O14 | 13.765 | 6 | −156.62825 |  | 0.7250 |
| VASP | r2scan+rvv10 | 600 | In1N5O14 | 12.179 | 6 | −156.93611 | −0.081 | 0.0377 |
| VASP | r2scan+rvv10 | 600 | In1N5O14 | 12.186 | 6 | −156.93715 | 0.017 | 0.0090 |
| VASP | r2scan+rvv10 | 600 | In1N5O14 | 12.186 | 18 | −156.93762 | −0.171 | 0.0089 |
| VASP | r2scan+rvv10 (spin) | 600 | N1O2 | 650.000 | 1 | −20.46931 | −0.001 | 0.0012 |
| VASP | r2scan+rvv10 (spin) | 600 | N1O2 | 650.000 | 1 | −20.46931 | −0.001 | 0.0011 |
| VASP | r2scan+rvv10 (spin) | 600 | N1O2 | 650.000 | 1 | −20.46930 | −0.001 | 0.0011 |
| VASP | r2scan+rvv10 (spin) | 500 | Ag6In1N1O11 | 12.810 | 8 | −215.72153 |  | 0.1767 |
| VASP | r2scan+rvv10 (spin) | 600 | Ag6In1N1O11 | 12.580 | 12 | −215.86727 | 0.117 | 0.0174 |
| VASP | r2scan+rvv10 (spin) | 500 | Ag6In1N1O11 | 12.580 | 18 | −215.72789 |  | 0.0402 |
| VASP | r2scan+rvv10 | 500 | Ag6In1N1O11 | 12.580 | 18 | −215.75463 |  | 0.0677 |
| VASP | r2scan+rvv10 (spin) | 500 | Ag6In1N1O11 | 12.580 | 18 | −215.75462 |  | 0.0655 |
| VASP | r2scan+rvv10 (spin) | 500 | Ag6In1N1O11 | 12.580 | 18 | −215.75463 |  | 0.0658 |
| VASP | r2scan+rvv10 (spin) | 500 | Ag6In1N1O11 | 12.580 | 36 | −215.76166 |  | 0.1106 |
| VASP | r2scan+rvv10 (spin) | 500 | Ag6In1N1O11 | 12.580 | 18 | −215.75462 |  | 0.0660 |
| VASP | r2scan+rvv10 (spin) | 600 | Ag6In1N1O11 | 12.580 | 46 | −215.86713 | 0.167 | 0.0883 |
| VASP | r2scan+rvv10 (spin) | 500 | Ag7N1O11 | 12.707 | 8 | −207.79408 |  | 0.1892 |
| VASP | r2scan+rvv10 | 600 | Ag7N1O11 | 12.550 | 12 | −207.96412 | 0.015 | 0.0052 |
| VASP | r2scan+rvv10 (spin) | 500 | Ag7N1O11 | 12.550 | 18 | −207.85745 |  | 0.0421 |
| VASP | r2scan+rvv10 | 500 | Ag7N1O11 | 12.550 | 18 | −207.85744 |  | 0.0441 |
| VASP | r2scan+rvv10 (spin) | 500 | Ag7N1O11 | 12.550 | 18 | −207.85744 |  | 0.0439 |
| VASP | r2scan+rvv10 (spin) | 500 | Ag7N1O11 | 12.550 | 18 | −207.85745 |  | 0.0434 |
| VASP | r2scan+rvv10 (spin) | 500 | Ag7N1O11 | 12.550 | 36 | −207.85655 |  | 0.0435 |
| VASP | r2scan+rvv10 (spin) | 500 | Ag7N1O11 | 12.550 | 18 | −207.85745 |  | 0.0442 |
| VASP | r2scan+rvv10 (spin) | 500 | Ag7N1O11 | 12.550 | 18 | −207.85744 |  | 0.0430 |
| VASP | r2scan+rvv10 | 600 | Ag7N1O11 | 12.550 | 46 | −207.98971 | −0.019 | 0.0315 |
| VASP | r2scan+rvv10 (spin) | 500 | Ag8N8O24 | 12.975 | 6 | −373.12702 |  | 0.2154 |
| VASP | r2scan+rvv10 | 600 | Ag8N8O24 | 12.205 | 5 | −373.83211 | 0.013 | 0.0277 |
| VASP | r2scan+rvv10 | 600 | Ag8N8O24 | 12.205 | 16 | −373.83377 | −0.108 | 0.0269 |
| VASP | r2scan+rvv10 (spin) | 500 | Ag2N4O12 | 14.015 | 11 | −147.59592 |  | 0.3053 |
| VASP | r2scan+rvv10 (spin) | 600 | Ag2N4O12 | 12.094 | 11 | −147.99715 | −0.006 | 0.0275 |
| VASP | r2scan+rvv10 (spin) | 600 | Ag2N4O12 | 12.108 | 11 | −147.99751 | −0.026 | 0.0154 |
| VASP | r2scan+rvv10 (spin) | 600 | Ag2N4O12 | 12.108 | 46 | −147.99751 | −0.212 | 0.0140 |
| VASP | r2scan+rvv10 | 500 | Ag2N4O12 | 12.108 | 17 | −147.60730 |  | 0.1725 |
| VASP | r2scan+rvv10 (spin) | 500 | Ag2N4O12 | 12.108 | 17 | −147.89949 |  | 0.0498 |
| VASP | r2scan+rvv10 (spin) | 500 | Ag2N4O12 | 12.108 | 17 | −147.89810 |  | 0.0482 |
| VASP | r2scan+rvv10 (spin) | 500 | Ag4N8O24 | 12.108 | 11 | −295.74982 |  | 0.0534 |
| VASP | r2scan+rvv10 (spin) | 500 | Ag2N4O12 | 12.108 | 20 | −147.90019 |  | 0.0497 |
| VASP | r2scan+rvv10 (spin) | 500 | Ag4N8O24 | 12.108 | 11 | −295.75086 |  | 0.0512 |
| VASP | r2scan+rvv10 (spin) | 600 | Ag2N4O12 | 12.108 | 32 | −147.99725 | −0.212 | 0.0140 |
| VASP | r2scan+rvv10 (spin) | 500 | Ag2N4O12 | 14.015 | 20 | −147.59014 |  | 0.3054 |
| VASP | r2scan+rvv10 (spin) | 500 | Ag2N4O12 | 14.015 | 20 | −147.59367 |  | 0.2894 |
| VASP | r2scan+rvv10 (spin) | 500 | Ag4N8O24 | 14.015 | 11 | −295.22168 |  | 0.2953 |
| VASP | r2scan+rvv10 (spin) | 500 | Ag2N4O12 | 14.015 | 20 | −147.58997 |  | 0.3023 |
| VASP | r2scan+rvv10 (spin) | 500 | Ag2N2O6 | 12.947 | 10 | −93.27181 |  | 0.2843 |
| VASP | r2scan+rvv10 | 600 | Ag2N2O6 | 11.998 | 5 | −93.43185 | −0.008 | 0.0122 |
| VASP | r2scan+rvv10 | 600 | Ag2N2O6 | 11.998 | 28 | −93.43222 | −0.117 | 0.0118 |
